# A search for the full decomposition for S41: Zr5Se4Xe12N24Cl12

Its self-consistent runs, the preliminary ones and those for corrections included. Energies and band edges depend on the cutoff and k-points, and different programs and functionals share no zero
| Program | Functional | Cutoff (eV) | Cell | Å³/atom | k-points | Energy (eV) | Pressure (GPa) | Largest force (eV/Å) |
| --- | --- | --- | --- | --- | --- | --- | --- | --- |
| VASP | r2scan+rvv10 (spin) | 500 | N4 | 22.291 | 15 | −36.05273 |  | 0.8849 |
| VASP | r2scan+rvv10 | 600 | N4 | 20.298 | 9 | −36.10098 | 0.019 | 0.0264 |
| VASP | r2scan+rvv10 | 600 | N4 | 20.013 | 9 | −36.10137 | 0.050 | 0.0315 |
| VASP | r2scan+rvv10 | 600 | N4 | 20.013 | 39 | −36.10162 | −0.013 | 0.0309 |
| VASP | r2scan+rvv10 (spin) | 500 | Xe4 | 72.610 | 8 | −93.58586 |  | 0.0000 |
| VASP | r2scan+rvv10 | 600 | Xe4 | 57.810 | 4 | −93.69033 | −0.002 | 0.0000 |
| VASP | r2scan+rvv10 | 600 | Xe4 | 57.743 | 8 | −93.69119 | −0.000 | 0.0000 |
| VASP | r2scan+rvv10 | 600 | Xe4 | 57.743 | 16 | −93.69341 | −0.006 | 0.0000 |
| VASP | r2scan+rvv10 (spin) | 500 | Zr2Cl8 | 30.269 | 8 | −115.90054 |  | 0.0500 |
| VASP | r2scan+rvv10 | 600 | Zr2Cl8 | 27.317 | 7 | −116.04736 | −0.032 | 0.0088 |
| VASP | r2scan+rvv10 | 600 | Zr2Cl8 | 27.317 | 26 | −116.05313 | 0.021 | 0.0055 |
| VASP | r2scan+rvv10 (spin) | 500 | Zr2N2Cl2 | 18.185 | 10 | −91.16374 |  | 0.0643 |
| VASP | r2scan+rvv10 | 600 | Zr2N2Cl2 | 17.309 | 8 | −91.23285 | −0.035 | 0.0030 |
| VASP | r2scan+rvv10 | 600 | Zr2N2Cl2 | 17.309 | 35 | −91.23479 | 0.057 | 0.0032 |
| VASP | r2scan+rvv10 (spin) | 500 | Zr1Se2 | 26.836 | 12 | −57.31565 |  | 0.0464 |
| VASP | r2scan+rvv10 | 600 | Zr1Se2 | 25.829 | 12 | −57.34751 | −0.023 | 0.0011 |
| VASP | r2scan+rvv10 | 600 | Zr1Se2 | 25.829 | 38 | −57.38262 | −0.198 | 0.0181 |
